# Thermoelectric transport: Sc2SnI8, polymorph S7

The nominal charges in Sc2SnI8 are Sc +3, Sn +2 and I -1.

Seebeck coefficient from the bands alone at 300 K, by net doping, for S7 with a gap of 3.01 eV, in μV/K (VASP, r²SCAN without spin–orbit coupling; BoltzTraP2; ± is the largest change with a tenth of the k-points left out)
| State | Carriers | 10¹⁸ per cm³ | 10¹⁹ | 10²⁰ | 10¹⁹, with the rate following the density of states |
| --- | --- | --- | --- | --- | --- |
| S7 | holes | +609 | +410 ± 1 | +212 | +392 |
| S7 | electrons (too heavy for band transport) | −692 | −493 ± 2 | −295 | −458 |

No power factor or zT
Neither is given for holes and electrons, since their scattering wasn't calculated.
